# Excerpts of the magnetic runs: GdTlSnS4 (part 1 of 4)

The nominal charges in GdTlSnS4 are Gd +3, Tl +1, Sn +4 and S -2.

Starting structure, polymorph S9, from a relaxation in r²SCAN+rVV10 that didn't meet its tolerances
atoms  volume (Å³ an atom)
28     24.130

Our DFT code, linear response in r²SCAN+U, polymorph S9, in a first state, with U in = Gd 4.0 eV, cell repeated 2×1×1
Crystal: 56 atoms, lattice volume = 1351.264 Å³
Gd (atom 20 and its equivalents): n₀ = 7.0319, χ₀ = -0.0124 eV⁻¹, χ = -0.0120 eV⁻¹, U = 2.710 eV
Gd (atom 22 and its equivalents): n₀ = 7.0315, χ₀ = -0.0122 eV⁻¹, χ = -0.0118 eV⁻¹, U = 2.691 eV

Mean energy of the shell's filled levels (eV), polymorph S9, and the U at which r²SCAN+U meets HSE06: U in + (HSE06 − at U in) / (at U in + 1 − at U in)
element  measured from                      HSE06   at U in  at U in + 1  U (eV)
Gd       the mean of the filled S p levels  -4.109  -3.801   -4.741       4.33

Our DFT code, linear response in r²SCAN+U, polymorph S9, in the lowest state of an earlier search, with U in = Gd 4.33 eV, cell repeated 2×1×1
Crystal: 56 atoms, lattice volume = 1351.264 Å³
Gd (atom 20 and its equivalents): n₀ = 7.0301, χ₀ = -0.0115 eV⁻¹, χ = -0.0111 eV⁻¹, U = 2.551 eV
Gd (atom 22 and its equivalents): n₀ = 7.0298, χ₀ = -0.0113 eV⁻¹, χ = -0.0110 eV⁻¹, U = 2.545 eV

Mean energy of the shell's filled levels (eV), polymorph S9, and the U at which r²SCAN+U meets HSE06: U in + (HSE06 − at U in) / (at U in + 1 − at U in)
element  measured from                      HSE06   at U in  at U in + 1  U (eV)
Gd       the mean of the filled S p levels  -4.108  -4.381   -4.918       3.82

Our DFT code, linear response in r²SCAN+U, polymorph S9, in the lowest state of the search below, with U in = Gd 3.82 eV, cell repeated 2×1×1
Crystal: 56 atoms, lattice volume = 1351.264 Å³
Gd (atom 20 and its equivalents): n₀ = 7.0328, χ₀ = -0.0129 eV⁻¹, χ = -0.0125 eV⁻¹, U = 2.790 eV
Gd (atom 22 and its equivalents): n₀ = 7.0532, χ₀ = -0.0382 eV⁻¹, χ = -0.0317 eV⁻¹, U = 5.378 eV

Mean energy of the shell's filled levels (eV), polymorph S9, and the U at which r²SCAN+U meets HSE06: U in + (HSE06 − at U in) / (at U in + 1 − at U in)
element  measured from                      HSE06   at U in  at U in + 1  U (eV)
Gd       the mean of the filled S p levels  -4.109  -4.106   -4.644       3.82

U by element, polymorph S9. The U used comes from the state before the last search, as the mean over that element's sites, and the last column is how far it moves when recalculated in that search's lowest state
element  U used (eV)  from              change (eV)
Gd       3.82         matched to HSE06  0.0

Occupation-matrix control in r²SCAN+U, polymorph S9, Gd with 7 electrons: 1 of 1 starts converged (its two orbital bases give 1 distinct high-spin filling), and the lowest 1 are listed
start                                              above lowest (eV an ion)  gap (eV)  moments (μB)
↑ x3 y3 z3 x(y2-z2) y(z2-x2) z(x2-y2) xyz, ↓ none  0.0000                    1.41      Gd |m| 7.01 to 7.02

Our DFT code, U-ramping in r²SCAN+U, polymorph S9 (some columns)
ramp step   1: up U = 0.0000 eV  F+E_penalty+E_count = -121898.97063256 eV  (n_scf = 27, accepted)
ramp step   2: up U = 0.2500 eV  F+E_penalty+E_count = -121898.93237664 eV  (n_scf = 9, accepted)
ramp step   3: up U = 0.5000 eV  F+E_penalty+E_count = -121898.89589638 eV  (n_scf = 9, accepted)
ramp step   4: up U = 1.0000 eV  F+E_penalty+E_count = -121898.82783924 eV  (n_scf = 10, accepted)
ramp step   5: up U = 1.5000 eV  F+E_penalty+E_count = -121898.76567755 eV  (n_scf = 10, accepted)
ramp step   6: up U = 2.2500 eV  F+E_penalty+E_count = -121898.68200909 eV  (n_scf = 10, accepted)
ramp step   7: up U = 3.0000 eV  F+E_penalty+E_count = -121898.60811611 eV  (n_scf = 10, accepted)
ramp step   8: up U = 3.7500 eV  F+E_penalty+E_count = -121898.54240520 eV  (n_scf = 10, accepted)
ramp step   9: up U = 3.8200 eV  F+E_penalty+E_count = -121898.53664154 eV  (n_scf = 7, accepted)

The routes to the ground state at that U, polymorph S9. Each is named for its start, which the run is free to leave. The fillings tried have the nominal charge's count of electrons, or one within an electron of it. Where none of them beat the state that the search began with, an element's lowest filling is that state's
route                          E (eV)         gap (eV)  moments (μB)
lowest of all                  -121898.53664  1.412     Gd +7.01,+7.01,+7.02,+7.02
each element's lowest filling  -121898.53664  1.412     Gd +7.01,+7.01,+7.02,+7.02
Our code's search              -121898.53664  1.412     Gd +7.01,+7.01,+7.02,+7.02
U-ramping                      -121898.53664  1.412     Gd +7.01,+7.01,+7.02,+7.02

The state that goes on, after relaxation of the cell and atoms in r²SCAN+U+D4, polymorph S9
state      atoms  volume (Å³ an atom)  space group  E (eV)        gap (eV)  moments (μB)
filling 1  28     24.595               Pmc2_1       -121902.6404  1.325     Gd +7.02,+7.02,+7.02,+7.02

The primitive cell to which the supercells and wavevectors below refer, and its spins, polymorph S9
a =  -3.8376   0.0000   0.0000  (Å; length 3.838)
b =   0.0001  -0.0005 -11.2522  (Å; length 11.252)
c =   0.0001 -15.9477  -0.0007  (Å; length 15.948)
element  fractional position   moment (μB)
Gd       0.9998 0.4199 0.1510  +7.02
Gd       0.9997 0.9200 0.8489  +7.02
Gd       0.9997 0.2590 0.9155  +7.02
Gd       0.9998 0.7590 0.0844  +7.02

Collinear spin orders in r²SCAN+U, polymorph S9: the lowest 14 of 48, each against parallel spins in its own supercell (rows of the matrix on the primitive cell)
supercell    spins         above parallel (meV a primitive cell)  gap (eV)
100/010/001  uudd          -16.747                                1.34
100/010/002  ududdudu      -16.732                                1.36
101/010/002  udddduuu      -11.952                                1.38
200/010/001  uuuddddu      -11.950                                1.36
100/020/001  uudddduu      -11.931                                1.36
100/011/002  uuuudddd      -11.886                                1.36
100/010/002  uudddduu      -11.546                                1.36
100/010/001  udud          -11.537                                1.36
101/011/002  uudddduu      -10.266                                1.38
100/010/002  uduududd      -9.557                                 1.36
100/010/001  uuud          -9.551                                 1.33
110/030/001  uuddududdudu  -9.414                                 1.35
110/030/001  uuuududddddu  -8.810                                 1.35
101/010/002  uuuddddu      -8.780                                 1.38

The order that is called the lowest from here on, polymorph S9
uudd in 100/010/001

Orders of polymorph S9 that are left out of that ranking and of the fit
supercell    spins     above parallel (meV a primitive cell)  why
100/011/002  uududdud  -3.843                                 It lies far off the others' fit, as when an f shell's orbitals turn.
100/011/002  uuuddddu  -13.832                                It lies far off the others' fit, as when an f shell's orbitals turn.

Heisenberg fit, E = −Σ J s·s′ over pairs of unit spins within 13.0 Å, polymorph S9: 48 orders, rms energy 8.289 meV, rms miss of an order that is left out 0.070 meV
pair   distance (Å)  pairs a cell  J (meV)         error (meV)
Gd–Gd  3.84–3.84     4             0.316           0.012
Gd–Gd  3.96–3.96     2             -0.316          0.022
Gd–Gd  4.17–4.17     2             -0.208          0.021
Gd–Gd  5.51–5.51     4             -1.181          0.011
Gd–Gd  5.67–5.67     4             -0.654          0.010
Gd–Gd  6.24–6.24     2             -0.249          0.006
Gd–Gd  7.32–7.41     6             0.001           0.003
Gd–Gd  7.51–7.51     2             0.020           0.008
Gd–Gd  7.68–7.68     4             0.007           0.012
Gd–Gd  8.34–8.44     8             0.011           0.003
Gd–Gd  8.64–8.73     8             -0.014          0.010
Gd–Gd  9.89–9.89     4             -0.017          0.004
Gd–Gd  10.16–10.16   2             -0.007          0.006
Gd–Gd  10.67–10.74   8             0.007           0.002
Gd–Gd  10.86–10.86   4             -0.002          0.003
Gd–Gd  11.25–11.25   4             0.001           0.002
Gd–Gd  11.51–11.51   4             not determined
Gd–Gd  11.89–11.89   8             -0.001          0.001
Gd–Gd  12.17–12.24   8             not determined
Gd–Gd  12.33–12.33   2             0.000           0.005
Gd–Gd  12.47–12.47   2             -0.004          0.004
Gd–Gd  12.73–12.73   4             0.004           0.004
Gd–Gd  12.91–12.91   4             -0.001          0.003

Our DFT code, HSE06, polymorph S9, the lowest order, run in supercell 100/010/002
Crystal: 56 atoms, lattice volume = 1377.300 Å³
Magnetization: 0.0000 μB (276.0000 up, 276.0000 down)
Absolute magnetization: 57.3963 μB (∫|ρ↑−ρ↓|, with the PAW one-centre terms)
E sigma→0 (E₀):  -243429.209286 eV

Our DFT code, HSE06, polymorph S9, a rival (ududdudu in 100/010/002), run in supercell 100/010/002
Crystal: 56 atoms, lattice volume = 1377.300 Å³
Magnetization: 0.0000 μB (276.0000 up, 276.0000 down)
Absolute magnetization: 57.3986 μB (∫|ρ↑−ρ↓|, with the PAW one-centre terms)
E sigma→0 (E₀):  -243429.209280 eV

That rival above the lowest order, polymorph S9. It is the closest among the orders that fit one supercell with the lowest, kept their moments before the hybrid and differ from it in the fitted pairs' alignments. The hybrid's difference is rounded to a hundredth of a meV
functional  meV a primitive cell
r²SCAN+U    0.015
HSE06       0.000

Classical Monte Carlo on the fitted couplings, without anisotropy, polymorph S9. Those that aren't determined keep the damped fit's own values. The order parameter m is the root of the spins' share in their strongest wavevector, and the other columns are the largest cell's. χ is from the net moment's mean square with nothing subtracted, so in a cell with a net moment it grows with the cell
T (K)  m, 320 spins  m, 1536 spins  m, 4224 spins  C (k_B a spin)  χ (μB/T a spin)  net moment / saturation  wavevector
0.815  0.950         0.940          0.931          0.86            0.237            0.002                    0 0 0.5
1.08   0.949         0.897          0.872          1.23            0.221            0.002                    0 0 0.5
1.44   0.917         0.729          0.888          0.91            0.215            0.002                    0 0 0.5
1.9    0.809         0.872          0.832          1.10            0.242            0.003                    0 0 0.5
2.35   0.833         0.706          0.800          1.06            0.227            0.003                    0 0 0.5
3.12   0.760         0.632          0.759          1.03            0.252            0.004                    0 0 0.5
4.15   0.748         0.712          0.708          1.20            0.276            0.005                    0 0 0.5
5.13   0.747         0.616          0.515          1.06            0.258            0.005                    0 0 0.5
6.8    0.648         0.520          0.498          1.55            0.281            0.006                    0 0 0.5
9.03   0.557         0.463          0.394          1.53            0.403            0.008                    0 0 0.333
11.2   0.404         0.290          0.197          1.46            0.355            0.009                    0 0 0.167
14.8   0.270         0.149          0.098          0.88            0.289            0.009                    0 0 0.167
19.7   0.230         0.119          0.076          0.28            0.333            0.011                    0 0 0.333
24.3   0.219         0.111          0.070          0.20            0.282            0.011                    0 0.25 0.667

Peaks in that Monte Carlo, polymorph S9
spins  peak of m's variance (K)  maximum of smoothed C (K)  its height (k_B a spin)
320    2.75                      12                         1.77
1536   2.73                      10.4                       1.74
4224   2.56                      10                         1.66
peak of m's variance for 8 sets of couplings drawn from the fit's errors, each cooled through half as many temperatures, 320 spins (K): 9.83, 6.98, 1.2, 1.85, 7.02, 1.7, 6.75, 1.82
their standard deviation (K): 3.35
m at the lowest temperature (0.431 K), from the smallest cell to the largest: 0.964, 0.972, 0.970
the largest cell's strongest wavevector at the 27 temperatures below the peak: 0 0 0.5 at 27
its highest m there: 0.970
m stays large well above the peak of its variance, so that peak may lie below the temperature at which the order is lost

The lowest order after its own relaxation in r²SCAN+U+D4, polymorph S9
state         atoms  volume (Å³ an atom)  space group  E (eV)        gap (eV)  moments (μB)
lowest order  28     24.595               Pmc2_1       -121902.6572  1.343     Gd +7.03,+7.03,-7.03,-7.03



Our DFT code, the lowest of the runs with spin–orbit coupling, polymorph S9. Fully relativistic potentials give this energy a zero of its own
Magnetization: |M| = 0.0001 μB,  M = (-0.0000, -0.0000, -0.0001) μB
E sigma→0 (E₀):  -121645.844120 eV
--- Hubbard shell moments (per corrected site; Tr N in electrons; μ in μ_B) ---
  shell 0 (Gd): Tr N=7.0315  μ_S=(+0.0000, +0.0000, +6.9357)  μ_L=(-0.0000, +0.0001, +0.0148)  μ=(-0.0000, +0.0001, +6.9505)
  shell 1 (Gd): Tr N=7.0315  μ_S=(-0.0000, -0.0000, +6.9357)  μ_L=(-0.0000, -0.0001, +0.0148)  μ=(-0.0000, -0.0001, +6.9505)
  shell 2 (Gd): Tr N=7.0315  μ_S=(-0.0000, +0.0000, -6.9359)  μ_L=(-0.0000, -0.0001, -0.0152)  μ=(-0.0000, -0.0001, -6.9510)
  shell 3 (Gd): Tr N=7.0315  μ_S=(+0.0000, +0.0000, -6.9359)  μ_L=(-0.0000, +0.0001, -0.0152)  μ=(-0.0000, +0.0001, -6.9510)



Our DFT code, high-frequency dielectric tensor by linear response in HSE06, polymorph S9, and the hybrid's share of exact exchange
  6.448   -0.000   -0.000
 -0.000    6.812   -0.000
 -0.000   -0.000    6.558
3 / trace = 3 / 19.818 = 0.151
Our DFT code warned that the k-mesh looks too coarse for this response.

On the structure relaxed in r2SCAN+EpsX+D4, polymorph S9 (28 atoms, Pmc2_1, 24.422 Å³ an atom). The gaps are between the points of a coarse k-mesh, and so are upper limits
method and order                E (eV)         gap (eV)  net moment (μB)  moments (μB)
r2SCAN+EpsX+D4, lowest order    -121889.87878  2.195     0.0              Gd +7.01,+7.01,-7.02,-7.02
r2SCAN+EpsX+D4, parallel spins  -121889.86419  2.179     28.0             Gd +7.01,+7.01,+7.01,+7.01
HSE06+D4, lowest order          -121724.13289  1.863     0.0              Gd +7.00,+7.00,-7.00,-7.00

The lowest order's own cell after that relaxation, and its moments over 0.3 μB, polymorph S9
a =  -3.8435   0.0000   0.0000  (Å; length 3.843)
b =   0.0000   0.0023 -11.2217  (Å; length 11.222)
c =   0.0000 -15.8547   0.0033  (Å; length 15.855)
element  fractional position   moment (μB)
Gd       0.9998 0.4211 0.1509  +7.01
Gd       0.9998 0.9210 0.8490  +7.01
Gd       0.9998 0.2585 0.9153  -7.02
Gd       0.9998 0.7586 0.0846  -7.02

Starting structure, polymorph S14, from a relaxation in r²SCAN+rVV10 that didn't meet its tolerances
atoms  volume (Å³ an atom)
56     24.172

Our DFT code, linear response in r²SCAN+U, polymorph S14, in a first state, with U in = Gd 4.0 eV, cell repeated 1×1×1
Crystal: 56 atoms, lattice volume = 1353.643 Å³
Gd (atom 40 and its equivalents): n₀ = 7.0319, χ₀ = -0.0123 eV⁻¹, χ = -0.0119 eV⁻¹, U = 2.569 eV
Gd (atom 41 and its equivalents): n₀ = 7.0321, χ₀ = -0.0124 eV⁻¹, χ = -0.0120 eV⁻¹, U = 2.578 eV
Gd (atom 42 and its equivalents): n₀ = 7.0318, χ₀ = -0.0123 eV⁻¹, χ = -0.0119 eV⁻¹, U = 2.565 eV
Gd (atom 43 and its equivalents): n₀ = 7.0314, χ₀ = -0.0121 eV⁻¹, χ = -0.0118 eV⁻¹, U = 2.531 eV
Gd (atom 44 and its equivalents): n₀ = 7.0321, χ₀ = -0.0124 eV⁻¹, χ = -0.0120 eV⁻¹, U = 2.585 eV
Gd (atom 45 and its equivalents): n₀ = 7.0325, χ₀ = -0.0124 eV⁻¹, χ = -0.0120 eV⁻¹, U = 2.604 eV
Gd (atom 46 and its equivalents): n₀ = 7.0314, χ₀ = -0.0122 eV⁻¹, χ = -0.0118 eV⁻¹, U = 2.520 eV
Gd (atom 47 and its equivalents): n₀ = 7.0319, χ₀ = -0.0124 eV⁻¹, χ = -0.0120 eV⁻¹, U = 2.590 eV

Mean energy of the shell's filled levels (eV), polymorph S14, and the U at which r²SCAN+U meets HSE06: U in + (HSE06 − at U in) / (at U in + 1 − at U in)
element  measured from                      HSE06   at U in  at U in + 1  U (eV)
Gd       the mean of the filled S p levels  -4.087  -4.186   -4.721       3.82

Our DFT code, linear response in r²SCAN+U, polymorph S14, in the lowest state of the search below, with U in = Gd 3.82 eV, cell repeated 1×1×1
Crystal: 56 atoms, lattice volume = 1353.643 Å³
Gd (atom 40 and its equivalents): n₀ = 7.0329, χ₀ = -0.0128 eV⁻¹, χ = -0.0124 eV⁻¹, U = 2.649 eV
Gd (atom 41 and its equivalents): n₀ = 7.0331, χ₀ = -0.0129 eV⁻¹, χ = -0.0125 eV⁻¹, U = 2.658 eV
Gd (atom 42 and its equivalents): n₀ = 7.0328, χ₀ = -0.0128 eV⁻¹, χ = -0.0124 eV⁻¹, U = 2.646 eV
Gd (atom 43 and its equivalents): n₀ = 7.0324, χ₀ = -0.0127 eV⁻¹, χ = -0.0123 eV⁻¹, U = 2.613 eV
Gd (atom 44 and its equivalents): n₀ = 7.0332, χ₀ = -0.0129 eV⁻¹, χ = -0.0125 eV⁻¹, U = 2.666 eV
Gd (atom 45 and its equivalents): n₀ = 7.0335, χ₀ = -0.0129 eV⁻¹, χ = -0.0125 eV⁻¹, U = 2.708 eV
Gd (atom 46 and its equivalents): n₀ = 7.0323, χ₀ = -0.0127 eV⁻¹, χ = -0.0123 eV⁻¹, U = 2.601 eV
Gd (atom 47 and its equivalents): n₀ = 7.0329, χ₀ = -0.0129 eV⁻¹, χ = -0.0125 eV⁻¹, U = 2.671 eV

Mean energy of the shell's filled levels (eV), polymorph S14, and the U at which r²SCAN+U meets HSE06: U in + (HSE06 − at U in) / (at U in + 1 − at U in)
element  measured from                      HSE06   at U in  at U in + 1  U (eV)
Gd       the mean of the filled S p levels  -4.087  -4.089   -4.626       3.82

U by element, polymorph S14. The U used comes from the state before the last search, as the mean over that element's sites, and the last column is how far it moves when recalculated in that search's lowest state
element  U used (eV)  from              change (eV)
Gd       3.82         matched to HSE06  0.0

Occupation-matrix control in r²SCAN+U, polymorph S14, Gd with 7 electrons: 1 of 1 starts converged (its two orbital bases give 1 distinct high-spin filling), and the lowest 1 are listed. Heights are counted from the state that the search began with, which lies below them all
start                                              above lowest (eV an ion)  gap (eV)  moments (μB)
↑ x3 y3 z3 x(y2-z2) y(z2-x2) z(x2-y2) xyz, ↓ none  1.1859                    1.21      Gd |m| 3.02 to 7.02

Our DFT code, U-ramping in r²SCAN+U, polymorph S14 (some columns)
ramp step   1: up U = 0.0000 eV  F+E_penalty+E_count = -243797.82187152 eV  (n_scf = 30, accepted)
ramp step   2: up U = 0.2500 eV  F+E_penalty+E_count = -243797.74552025 eV  (n_scf = 9, accepted)
ramp step   3: up U = 0.5000 eV  F+E_penalty+E_count = -243797.67269896 eV  (n_scf = 9, accepted)
ramp step   4: up U = 1.0000 eV  F+E_penalty+E_count = -243797.53680653 eV  (n_scf = 10, accepted)
ramp step   5: up U = 1.5000 eV  F+E_penalty+E_count = -243797.41264064 eV  (n_scf = 10, accepted)
ramp step   6: up U = 2.2500 eV  F+E_penalty+E_count = -243797.24544468 eV  (n_scf = 11, accepted)
ramp step   7: up U = 3.0000 eV  F+E_penalty+E_count = -243797.09771344 eV  (n_scf = 10, accepted)
ramp step   8: up U = 3.7500 eV  F+E_penalty+E_count = -243796.96628459 eV  (n_scf = 10, accepted)
ramp step   9: up U = 3.8200 eV  F+E_penalty+E_count = -243796.95475415 eV  (n_scf = 8, accepted)

The routes to the ground state at that U, polymorph S14. Each is named for its start, which the run is free to leave. The fillings tried have the nominal charge's count of electrons, or one within an electron of it. Where none of them beat the state that the search began with, an element's lowest filling is that state's
route                          E (eV)         gap (eV)  moments (μB)
lowest of all                  -243796.95475  1.203     Gd +7.02,+7.01,+7.02,+7.02,+7.01,+7.01,+7.02,+7.01
each element's lowest filling  -243796.95475  1.203     Gd +7.02,+7.01,+7.02,+7.02,+7.01,+7.01,+7.02,+7.01
Our code's search              -243796.95475  1.203     Gd +7.02,+7.01,+7.02,+7.02,+7.01,+7.01,+7.02,+7.01
U-ramping                      -243796.95475  1.203     Gd +7.02,+7.01,+7.02,+7.02,+7.01,+7.01,+7.02,+7.01

The state that goes on, after relaxation of the cell and atoms in r²SCAN+U+D4, polymorph S14
state      atoms  volume (Å³ an atom)  space group  E (eV)         gap (eV)  moments (μB)
filling 1  56     24.683               Pm           -243805.02958  1.225     Gd +7.02,+7.02,+7.02,+7.02,+7.02,+7.02,+7.02,+7.02

The primitive cell to which the supercells and wavevectors below refer, and its spins, polymorph S14
a =   3.8342   0.0004   0.0002  (Å; length 3.834)
b =  -0.0020  11.2820   0.0090  (Å; length 11.282)
c =  -0.0006  -0.4085  31.9532  (Å; length 31.956)
element  fractional position   moment (μB)
Gd       0.5314 0.5687 0.6992  +7.02
Gd       0.5315 0.0639 0.5480  +7.02
Gd       0.5315 0.7269 0.5816  +7.02
Gd       0.5315 0.2310 0.6651  +7.02
Gd       0.5315 0.5523 0.1995  +7.02
Gd       0.5316 0.0469 0.0505  +7.02
Gd       0.5315 0.7079 0.0819  +7.02
Gd       0.5315 0.2127 0.1668  +7.02

Collinear spin orders in r²SCAN+U, polymorph S14: the lowest 14 of 32, each against parallel spins in its own supercell (rows of the matrix on the primitive cell)
supercell    spins             above parallel (meV a primitive cell)  gap (eV)
100/010/001  uudduudd          -33.084                                1.23
100/010/001  uudddduu          -33.058                                1.25
100/020/001  duuuuuududdudddu  -26.513                                1.26
100/020/001  uddudduuduuduudd  -23.815                                1.27
100/020/001  duududduudduduud  -23.705                                1.27
100/010/001  ududdudu          -22.653                                1.25
100/010/001  udududud          -22.643                                1.26
200/010/001  dddduuuduuuudddd  -21.400                                1.26
200/010/001  dddduuuuduuudddd  -20.890                                1.26
110/020/001  duddddududuuuudu  -19.822                                1.27
100/010/001  uuuduuud          -18.885                                1.25
100/010/001  uududdud          -18.866                                1.25
200/010/001  uuuuuuuddddddddu  -18.186                                1.27
110/020/001  dudududuuduuudud  -18.058                                1.26

The order that is called the lowest from here on, polymorph S14
uudduudd in 100/010/001
By total energy a primitive cell, a run in another supercell lies below it, because the two supercells' parallel starts differ by more than its lead over that run. That can come from their k-meshes, or from a parallel start trapped in a higher state, which would flatter its supercell's orders, so this order may not be the lowest.


Our DFT code, HSE06, polymorph S14, the lowest order, run in supercell 100/010/001
Crystal: 56 atoms, lattice volume = 1382.227 Å³
Magnetization: 0.0000 μB (276.0000 up, 276.0000 down)
Absolute magnetization: 57.3957 μB (∫|ρ↑−ρ↓|, with the PAW one-centre terms)
E sigma→0 (E₀):  -243429.090961 eV

Our DFT code, HSE06, polymorph S14, a rival (uudddduu in 100/010/001), run in supercell 100/010/001
Crystal: 56 atoms, lattice volume = 1382.227 Å³
Magnetization: 0.0000 μB (276.0000 up, 276.0000 down)
Absolute magnetization: 57.3979 μB (∫|ρ↑−ρ↓|, with the PAW one-centre terms)
E sigma→0 (E₀):  -243429.090957 eV

That rival above the lowest order, polymorph S14. It is the closest among the orders that fit one supercell with the lowest, kept their moments before the hybrid and differ from it in the fitted pairs' alignments. The hybrid's difference is rounded to a hundredth of a meV
functional  meV a primitive cell
r²SCAN+U    0.026
HSE06       0.000

Classical Monte Carlo on the fitted couplings, without anisotropy, polymorph S14. Those that aren't determined keep the damped fit's own values. The order parameter m is the root of the spins' share in their strongest wavevector, and the other columns are the largest cell's. χ is from the net moment's mean square with nothing subtracted, so in a cell with a net moment it grows with the cell
T (K)  m, 640 spins  m, 1536 spins  m, 2816 spins  C (k_B a spin)  χ (μB/T a spin)  net moment / saturation  wavevector
2.17   0.798         0.901          0.906          0.98            0.255            0.004                    0 0 0.5
2.88   0.805         0.851          0.835          1.15            0.26             0.004                    0 0 0.5
3.82   0.755         0.753          0.812          0.89            0.293            0.006                    0 0 0.5
5      0.695         0.751          0.750          1.30            0.275            0.006                    0 0 0.5
6.26   0.625         0.633          0.670          1.36            0.288            0.007                    0 0 0.5
8.31   0.510         0.474          0.489          2.02            0.29             0.008                    0 0 0
10.3   0.314         0.240          0.192          1.29            0.341            0.010                    0 0 0
13.6   0.210         0.148          0.116          0.40            0.333            0.011                    0 0.125 0.5
18.1   0.199         0.134          0.102          0.19            0.31             0.013                    0 0.125 0.5

Peaks in that Monte Carlo, polymorph S14
spins  peak of m's variance (K)  maximum of smoothed C (K)  its height (k_B a spin)
640    2.5                       9.58                       1.85
1536   3.81                      8.92                       1.77
2816   7.16                      8.92                       2.03
peak of m's variance for 8 sets of couplings drawn from the fit's errors, each cooled through half as many temperatures, 640 spins (K): 4.81, 1.65, 9.07, 8.31, 4.89, 9.2, 8.54, 10.15
their standard deviation (K): 2.95
m at the lowest temperature (0.526 K), from the smallest cell to the largest: 0.948, 0.975, 0.973
the largest cell's strongest wavevector at the 39 temperatures below the peak: 0 0 0.5 at 39
its highest m there: 0.976

The lowest order after its own relaxation in r²SCAN+U+D4, polymorph S14
state         atoms  volume (Å³ an atom)  space group  E (eV)         gap (eV)  moments (μB)
lowest order  56     24.683               Pm           -243805.06281  1.233     Gd +7.03,+7.03,-7.03,-7.03,+7.03,+7.03,-7.03,-7.03



Our DFT code, the lowest of the runs with spin–orbit coupling, polymorph S14. Fully relativistic potentials give this energy a zero of its own
Magnetization: |M| = 0.0003 μB,  M = (+0.0000, +0.0003, +0.0001) μB
E sigma→0 (E₀):  -243291.571005 eV
--- Hubbard shell moments (per corrected site; Tr N in electrons; μ in μ_B) ---
  shell 0 (Gd): Tr N=7.0312  μ_S=(-0.0451, -6.9005, +0.6992)  μ_L=(-0.0001, -0.0148, +0.0016)  μ=(-0.0452, -6.9153, +0.7007)
  shell 1 (Gd): Tr N=7.0314  μ_S=(-0.0451, -6.9003, +0.6991)  μ_L=(-0.0001, -0.0148, +0.0015)  μ=(-0.0452, -6.9150, +0.7006)
  shell 2 (Gd): Tr N=7.0314  μ_S=(+0.0451, +6.9005, -0.6991)  μ_L=(+0.0001, +0.0151, -0.0016)  μ=(+0.0452, +6.9155, -0.7008)
  shell 3 (Gd): Tr N=7.0314  μ_S=(+0.0451, +6.9004, -0.6991)  μ_L=(+0.0001, +0.0151, -0.0014)  μ=(+0.0452, +6.9155, -0.7005)
  shell 4 (Gd): Tr N=7.0314  μ_S=(-0.0451, -6.9003, +0.6991)  μ_L=(-0.0001, -0.0148, +0.0015)  μ=(-0.0452, -6.9151, +0.7007)
  (the other shells' lines are left out)



Our DFT code, high-frequency dielectric response in HSE06, polymorph S14
The run left the spins that it started with, so it sets no share of exact exchange, and the final method is HSE06+D4.

On the structure relaxed in HSE06+D4, polymorph S14 (56 atoms, Pm, 24.173 Å³ an atom). The gaps are between the points of a coarse k-mesh, and so are upper limits
method and order          E (eV)         gap (eV)  net moment (μB)  moments (μB)
HSE06+D4, lowest order    -243448.16566  1.782     0.0              Gd +7.00,+7.00,-7.00,-7.00,+7.00,+7.00,-7.00,-7.00
HSE06+D4, parallel spins  -243448.14595  1.774     56.0             Gd +6.99,+6.99,+6.99,+6.99,+6.99,+7.00,+7.00,+6.99

The lowest order's own cell after that relaxation, and its moments over 0.3 μB, polymorph S14
a =   3.8330   0.0005   0.0001  (Å; length 3.833)
b =  -0.0018  11.1907   0.0127  (Å; length 11.191)
c =  -0.0010  -0.3944  31.5583  (Å; length 31.561)
element  fractional position   moment (μB)
Gd       0.5400 0.5707 0.6976  +7.00
Gd       0.5400 0.0663 0.5468  +7.00
Gd       0.5400 0.7297 0.5796  -7.00
Gd       0.5400 0.2346 0.6641  -7.00
Gd       0.5407 0.5558 0.2010  +7.00
Gd       0.5408 0.0517 0.0521  +7.00
Gd       0.5407 0.7132 0.0830  -7.00
Gd       0.5408 0.2173 0.1690  -7.00

Starting structure, polymorph S16, from a relaxation in r²SCAN+rVV10 that didn't meet its tolerances
atoms  volume (Å³ an atom)
28     24.223

Our DFT code, linear response in r²SCAN+U, polymorph S16, in a first state, with U in = Gd 4.0 eV, cell repeated 2×1×1
Crystal: 56 atoms, lattice volume = 1356.487 Å³
Gd (atom 20 and its equivalents): n₀ = 7.0317, χ₀ = -0.0122 eV⁻¹, χ = -0.0118 eV⁻¹, U = 2.707 eV
Gd (atom 21 and its equivalents): n₀ = 7.0323, χ₀ = -0.0123 eV⁻¹, χ = -0.0119 eV⁻¹, U = 2.763 eV
Gd (atom 22 and its equivalents): n₀ = 7.0312, χ₀ = -0.0121 eV⁻¹, χ = -0.0117 eV⁻¹, U = 2.674 eV
Gd (atom 23 and its equivalents): n₀ = 7.0315, χ₀ = -0.0122 eV⁻¹, χ = -0.0118 eV⁻¹, U = 2.708 eV

Mean energy of the shell's filled levels (eV), polymorph S16, and the U at which r²SCAN+U meets HSE06: U in + (HSE06 − at U in) / (at U in + 1 − at U in)
element  measured from                      HSE06   at U in  at U in + 1  U (eV)
Gd       the mean of the filled S p levels  -4.038  -4.139   -4.676       3.81

Our DFT code, linear response in r²SCAN+U, polymorph S16, in the lowest state of the search below, with U in = Gd 3.81 eV, cell repeated 2×1×1
Crystal: 56 atoms, lattice volume = 1356.487 Å³
Gd (atom 20 and its equivalents): n₀ = 7.0327, χ₀ = -0.0127 eV⁻¹, χ = -0.0123 eV⁻¹, U = 2.762 eV
Gd (atom 21 and its equivalents): n₀ = 7.0334, χ₀ = -0.0129 eV⁻¹, χ = -0.0124 eV⁻¹, U = 2.814 eV
Gd (atom 22 and its equivalents): n₀ = 7.0323, χ₀ = -0.0127 eV⁻¹, χ = -0.0123 eV⁻¹, U = 2.733 eV
Gd (atom 23 and its equivalents): n₀ = 7.0326, χ₀ = -0.0127 eV⁻¹, χ = -0.0123 eV⁻¹, U = 2.763 eV

Mean energy of the shell's filled levels (eV), polymorph S16, and the U at which r²SCAN+U meets HSE06: U in + (HSE06 − at U in) / (at U in + 1 − at U in)
element  measured from                      HSE06   at U in  at U in + 1  U (eV)
Gd       the mean of the filled S p levels  -4.038  -4.035   -4.574       3.81

U by element, polymorph S16. The U used comes from the state before the last search, as the mean over that element's sites, and the last column is how far it moves when recalculated in that search's lowest state
element  U used (eV)  from              change (eV)
Gd       3.81         matched to HSE06  0.0

Occupation-matrix control in r²SCAN+U, polymorph S16, Gd with 7 electrons: 1 of 1 starts converged (its two orbital bases give 1 distinct high-spin filling), and the lowest 1 are listed
start                                              above lowest (eV an ion)  gap (eV)  moments (μB)
↑ x3 y3 z3 x(y2-z2) y(z2-x2) z(x2-y2) xyz, ↓ none  0.0000                    1.19      Gd |m| 7.01 to 7.02

Our DFT code, U-ramping in r²SCAN+U, polymorph S16 (some columns)
ramp step   1: up U = 0.0000 eV  F+E_penalty+E_count = -121898.87103927 eV  (n_scf = 26, accepted)
ramp step   2: up U = 0.2500 eV  F+E_penalty+E_count = -121898.83287248 eV  (n_scf = 9, accepted)
ramp step   3: up U = 0.5000 eV  F+E_penalty+E_count = -121898.79645946 eV  (n_scf = 9, accepted)
ramp step   4: up U = 1.0000 eV  F+E_penalty+E_count = -121898.72847937 eV  (n_scf = 10, accepted)
ramp step   5: up U = 1.5000 eV  F+E_penalty+E_count = -121898.66633038 eV  (n_scf = 9, accepted)
ramp step   6: up U = 2.2500 eV  F+E_penalty+E_count = -121898.58258808 eV  (n_scf = 10, accepted)
ramp step   7: up U = 3.0000 eV  F+E_penalty+E_count = -121898.50854035 eV  (n_scf = 10, accepted)
ramp step   8: up U = 3.7500 eV  F+E_penalty+E_count = -121898.44262016 eV  (n_scf = 10, accepted)
ramp step   9: up U = 3.8100 eV  F+E_penalty+E_count = -121898.43765777 eV  (n_scf = 7, accepted)

The routes to the ground state at that U, polymorph S16. Each is named for its start, which the run is free to leave. The fillings tried have the nominal charge's count of electrons, or one within an electron of it. Where none of them beat the state that the search began with, an element's lowest filling is that state's
route                          E (eV)         gap (eV)  moments (μB)
lowest of all                  -121898.43766  1.192     Gd +7.01,+7.01,+7.02,+7.01
each element's lowest filling  -121898.43766  1.192     Gd +7.01,+7.01,+7.02,+7.01
Our code's search              -121898.43766  1.192     Gd +7.01,+7.01,+7.02,+7.01
U-ramping                      -121898.43766  1.192     Gd +7.01,+7.01,+7.02,+7.01

The state that goes on, after relaxation of the cell and atoms in r²SCAN+U+D4, polymorph S16
state      atoms  volume (Å³ an atom)  space group  E (eV)         gap (eV)  moments (μB)
filling 1  28     24.77                Pm           -121902.65484  1.244     Gd +7.02,+7.02,+7.02,+7.02

The primitive cell to which the supercells and wavevectors below refer, and its spins, polymorph S16
a =   3.8249  -0.0022  -0.0022  (Å; length 3.825)
b =   0.0067  11.2589  -0.1342  (Å; length 11.260)
c =   0.0097   0.2490  16.1022  (Å; length 16.104)
element  fractional position   moment (μB)
Gd       0.4515 0.5617 0.6000  +7.02
Gd       0.4515 0.0602 0.8997  +7.02
Gd       0.4515 0.7217 0.8341  +7.02
Gd       0.4515 0.2231 0.6663  +7.02

Collinear spin orders in r²SCAN+U, polymorph S16: the lowest 14 of 52, each against parallel spins in its own supercell (rows of the matrix on the primitive cell)
supercell    spins         above parallel (meV a primitive cell)  gap (eV)
100/010/001  uudd          -16.309                                1.25
100/010/002  uudddduu      -16.293                                1.28
100/011/002  uuuddddu      -13.365                                1.29
100/011/002  uudddduu      -11.651                                1.29
100/011/002  udduduud      -11.638                                1.29
200/010/001  uuuudddd      -11.310                                1.29
101/010/002  uuuudddd      -11.304                                1.29
100/010/002  ududdudu      -11.083                                1.29
100/010/001  udud          -11.072                                1.29
101/011/002  uududdud      -9.554                                 1.29
100/010/002  uuuddddu      -9.321                                 1.29
100/010/001  uuud          -9.318                                 1.27
100/010/001  uudu          -9.271                                 1.27
101/011/003  uuduududdudd  -8.967                                 1.28

The order that is called the lowest from here on, polymorph S16
uudd in 100/010/001

Heisenberg fit, E = −Σ J s·s′ over pairs of unit spins within 13.0 Å, polymorph S16: 52 orders, rms energy 8.080 meV, rms miss of an order that is left out 0.113 meV
pair   distance (Å)  pairs a cell  J (meV)         error (meV)
Gd–Gd  3.82–3.83     4             0.338           0.012
Gd–Gd  3.95–3.96     2             -0.278          0.021
Gd–Gd  4.18–4.18     2             -0.223          0.021
Gd–Gd  5.50–5.50     4             -1.093          0.010
Gd–Gd  5.66–5.67     4             -0.658          0.010
Gd–Gd  6.24–6.25     2             -0.245          0.010
Gd–Gd  7.32–7.42     6             0.004           0.004
Gd–Gd  7.52–7.53     2             -0.023          0.010
Gd–Gd  7.65–7.65     4             0.003           0.013
Gd–Gd  8.34–8.44     7             0.000           0.003
Gd–Gd  8.44–8.44     1             -0.035          0.012
Gd–Gd  8.61–8.61     4             -0.016          0.010
Gd–Gd  8.72–8.72     4             0.001           0.010
Gd–Gd  9.87–9.88     4             -0.014          0.005
Gd–Gd  10.16–10.17   2             -0.002          0.008
Gd–Gd  10.65–10.73   8             0.004           0.004
Gd–Gd  10.86–10.86   4             -0.003          0.004
Gd–Gd  11.26–11.26   4             0.002           0.003
Gd–Gd  11.47–11.47   4             not determined
Gd–Gd  11.89–11.89   8             -0.000          0.002
Gd–Gd  12.14–12.21   8             not determined
Gd–Gd  12.46–12.49   2             0.000           0.007
Gd–Gd  12.58–12.63   2             0.006           0.006
Gd–Gd  12.72–12.73   4             -0.000          0.005

Our DFT code, HSE06, polymorph S16, the lowest order, run in supercell 100/010/002
Crystal: 56 atoms, lattice volume = 1387.123 Å³
Magnetization: 0.0000 μB (276.0000 up, 276.0000 down)
Absolute magnetization: 57.4000 μB (∫|ρ↑−ρ↓|, with the PAW one-centre terms)
E sigma→0 (E₀):  -243429.477465 eV

Our DFT code, HSE06, polymorph S16, a rival (uudddduu in 100/010/002), run in supercell 100/010/002
Crystal: 56 atoms, lattice volume = 1387.123 Å³
Magnetization: 0.0000 μB (276.0000 up, 276.0000 down)
Absolute magnetization: 57.4023 μB (∫|ρ↑−ρ↓|, with the PAW one-centre terms)
E sigma→0 (E₀):  -243429.477455 eV

That rival above the lowest order, polymorph S16. It is the closest among the orders that fit one supercell with the lowest, kept their moments before the hybrid and differ from it in the fitted pairs' alignments. The hybrid's difference is rounded to a hundredth of a meV
functional  meV a primitive cell
r²SCAN+U    0.016
HSE06       0.000

Classical Monte Carlo on the fitted couplings, without anisotropy, polymorph S16. Those that aren't determined keep the damped fit's own values. The order parameter m is the root of the spins' share in their strongest wavevector, and the other columns are the largest cell's. χ is from the net moment's mean square with nothing subtracted, so in a cell with a net moment it grows with the cell
T (K)  m, 320 spins  m, 1536 spins  m, 4224 spins  C (k_B a spin)  χ (μB/T a spin)  net moment / saturation  wavevector
1.84   0.919         0.909          0.892          1.05            0.458            0.004                    0 0 0
2.27   0.886         0.855          0.881          1.12            0.511            0.005                    0 0 0
3.02   0.822         0.803          0.831          1.16            0.574            0.006                    0 0 0
4      0.726         0.734          0.798          1.34            0.687            0.007                    0 0 0
5      0.724         0.654          0.707          1.02            0.633            0.008                    0 0 0
6.57   0.682         0.612          0.584          1.55            0.451            0.007                    0 0 0.167
8.72   0.574         0.481          0.487          1.56            0.56             0.010                    0 0 0.167
10.8   0.459         0.356          0.252          1.70            0.393            0.009                    0 0 0.167
14.3   0.271         0.153          0.102          0.89            0.339            0.009                    0 0 0.167
19     0.230         0.121          0.078          0.32            0.302            0.010                    0 0.125 0.333
